# A search under pressure: Nb2V6SnO21

DFT here is VASP in r²SCAN+rVV10.

SnO2 at 15 GPa, as DFT relaxed it:
Pbcn; a 4.638, b 5.584, c 5.121, α 90.0, β 90.0, γ 90.0
Sn 4c 0.500 0.829 0.250
O 8d 0.265 0.100 0.075
Sn has 6 O at 1.99–2.07 Å.

VASP's OSZICAR for SnO2 at 15 GPa, and the stress from its OUTCAR, to which the script adds a correction for the finite basis (the Pulay stress):
       N       E                     dE             d eps       ncg     rms          rms(c)
DAV:   1    -0.166147834297E+03   -0.16615E+03   -0.17903E+00  7728   0.328E+01    0.298E+00
DAV:   2    -0.166112483546E+03    0.35351E-01   -0.23883E-01  8432   0.141E+01    0.162E+00
DAV:   3    -0.166116928224E+03   -0.44447E-02   -0.60125E-02  8064   0.333E+00    0.127E+00
DAV:   4    -0.166117458837E+03   -0.53061E-03   -0.47522E-03  8576   0.949E-01    0.971E-01
DAV:   5    -0.166117987474E+03   -0.52864E-03   -0.38792E-04  8288   0.791E-01    0.130E-01
DAV:   6    -0.166117728325E+03    0.25915E-03   -0.53284E-04  8256   0.977E-01    0.228E-02
DAV:   7    -0.166117734381E+03   -0.60564E-05   -0.10713E-04  7168   0.559E-02    0.196E-02
DAV:   8    -0.166117734668E+03   -0.28655E-06   -0.51972E-07  3456   0.245E-02
   1 F= -.16611773E+03 E0= -.16611773E+03  d E =-.263340E-21
  in kB     146.12335   146.09512   146.69710     0.00000     0.00000    -0.00000
  external pressure =      146.31 kB  Pullay stress =        0.00 kB

V3O7 at 15 GPa, as DFT relaxed it:
Cc; a 11.598, b 4.651, c 6.821, α 90.0, β 93.3, γ 90.0
V 4a 0.308 0.015 0.147
V 4a 0.193 0.487 0.344
V 4a 0.500 0.519 0.279
O 4a 0.350 0.334 0.275
O 4a 0.071 0.668 0.352
O 4a 0.000 0.856 0.001
O 4a 0.216 0.331 0.579
O 4a 0.149 0.167 0.218
O 4a 0.430 0.836 0.142
O 4a 0.284 0.169 0.913
V has 6 O at 1.63–2.05 Å.

VASP's OSZICAR for V3O7 at 15 GPa, and the stress from its OUTCAR, to which the script adds a correction for the finite basis (the Pulay stress):
       N       E                     dE             d eps       ncg     rms          rms(c)
DAV:   1     0.486436499991E+04    0.48644E+04   -0.77173E+04 20328   0.234E+03
DAV:   2     0.766930235715E+03   -0.40974E+04   -0.39421E+04 23984   0.131E+03
DAV:   3    -0.137682275137E+03   -0.90461E+03   -0.82846E+03 33952   0.731E+02
DAV:   4    -0.339202682466E+03   -0.20152E+03   -0.18583E+03 34784   0.387E+02
DAV:   5    -0.368355617655E+03   -0.29153E+02   -0.28594E+02 34528   0.153E+02
DAV:   6    -0.372193134014E+03   -0.38375E+01   -0.37618E+01 34728   0.405E+01    0.609E+01
DAV:   7    -0.236426109846E+03    0.13577E+03   -0.64084E+01 31920   0.122E+02    0.342E+01
DAV:   8    -0.241897354781E+03   -0.54712E+01   -0.15477E+02 33600   0.147E+02    0.505E+01
DAV:   9    -0.249638472315E+03   -0.77411E+01   -0.21685E+01 34464   0.409E+01    0.570E+01
DAV:  10    -0.226821569454E+03    0.22817E+02   -0.38623E+01 32622   0.141E+02    0.299E+01
DAV:  11    -0.226331169043E+03    0.49040E+00   -0.92345E+00 35560   0.257E+01    0.263E+01
DAV:  12    -0.225708393043E+03    0.62278E+00   -0.18739E+00 33992   0.259E+01    0.214E+01
DAV:  13    -0.226152795253E+03   -0.44440E+00   -0.80303E-01 35504   0.968E+00    0.205E+01
DAV:  14    -0.226379519924E+03   -0.22672E+00   -0.16519E-01 34478   0.497E+00    0.197E+01
DAV:  15    -0.226621160628E+03   -0.24164E+00   -0.86463E-02 34360   0.367E+00    0.197E+01
DAV:  16    -0.226440293713E+03    0.18087E+00   -0.40887E-02 34272   0.351E+00    0.184E+01
DAV:  17    -0.226448892124E+03   -0.85984E-02   -0.10473E-02 34992   0.866E-01    0.174E+01
DAV:  18    -0.226450886276E+03   -0.19942E-02   -0.17075E-03 32980   0.460E-01    0.168E+01
DAV:  19    -0.226446224058E+03    0.46622E-02   -0.94694E-04 33808   0.430E-01    0.161E+01
DAV:  20    -0.226438030400E+03    0.81937E-02   -0.16864E-03 33320   0.616E-01    0.150E+01
DAV:  21    -0.226358758586E+03    0.79272E-01   -0.14038E-02 32960   0.226E+00    0.130E+01
DAV:  22    -0.226290461685E+03    0.68297E-01   -0.17749E-02 33504   0.222E+00    0.112E+01
DAV:  23    -0.226190671662E+03    0.99790E-01   -0.39776E-02 33280   0.367E+00    0.827E+00
DAV:  24    -0.226085369756E+03    0.10530E+00   -0.94603E-02 33272   0.541E+00    0.444E+00
DAV:  25    -0.226060586023E+03    0.24784E-01   -0.31838E-02 34992   0.272E+00    0.252E+00
DAV:  26    -0.226051897179E+03    0.86888E-02   -0.73197E-03 34240   0.149E+00    0.158E+00
DAV:  27    -0.226048503214E+03    0.33940E-02   -0.50447E-03 34968   0.970E-01    0.697E-01
DAV:  28    -0.226047256120E+03    0.12471E-02   -0.14434E-03 34312   0.575E-01    0.384E-01
DAV:  29    -0.226046793746E+03    0.46237E-03   -0.72287E-04 35048   0.364E-01    0.159E-01
DAV:  30    -0.226046687188E+03    0.10656E-03   -0.19085E-04 31496   0.181E-01    0.502E-02
DAV:  31    -0.226046670370E+03    0.16818E-04   -0.53087E-05 24184   0.788E-02    0.220E-02
DAV:  32    -0.226046671457E+03   -0.10872E-05   -0.63939E-06 15912   0.372E-02
   1 F= -.22604667E+03 E0= -.22604667E+03  d E =-.493058E-10  mag=     2.0001
  in kB     137.06703   137.17355   136.85297    -0.00000    -0.00000     0.07272
  external pressure =      137.03 kB  Pullay stress =        0.00 kB

Nb2O5 at 15 GPa, as DFT relaxed it:
C2/c; a 11.004, b 4.600, c 5.154, α 90.0, β 97.8, γ 90.0
Nb 8f 0.385 0.231 0.418
O 4e 0.000 0.564 0.750
O 8f 0.089 0.893 0.424
O 8f 0.217 0.586 0.824
Nb has 7 O at 1.92–2.13 Å.

VASP's OSZICAR for Nb2O5 at 15 GPa, and the stress from its OUTCAR, to which the script adds a correction for the finite basis (the Pulay stress):
       N       E                     dE             d eps       ncg     rms          rms(c)
DAV:   1    -0.201866383242E+03   -0.20187E+03   -0.39577E+00 11363   0.156E+01    0.308E+01
DAV:   2    -0.201702437626E+03    0.16395E+00   -0.39856E-01 13737   0.790E+00    0.133E+01
DAV:   3    -0.201700921564E+03    0.15161E-02   -0.74544E-02 13412   0.284E+00    0.114E+00
DAV:   4    -0.201697030110E+03    0.38915E-02   -0.90432E-03 14164   0.107E+00    0.144E+00
DAV:   5    -0.201697413729E+03   -0.38362E-03   -0.12027E-03 13164   0.294E-01    0.261E-01
DAV:   6    -0.201697449550E+03   -0.35821E-04   -0.31416E-04 12868   0.133E-01    0.131E-01
DAV:   7    -0.201697440998E+03    0.85514E-05   -0.17425E-05  9932   0.483E-02    0.352E-02
DAV:   8    -0.201697438896E+03    0.21019E-05   -0.98489E-06  7500   0.232E-02
   1 F= -.20169744E+03 E0= -.20169744E+03  d E =-.107738E-20
  in kB     142.30912   142.07565   142.63324     0.00000    -0.00000    -0.01125
  external pressure =      142.34 kB  Pullay stress =        0.00 kB
